# A search for the full decomposition for S1: Dy3Au4F13

Its self-consistent runs, the preliminary ones and those for corrections included. Energies and band edges depend on the cutoff and k-points, and different programs and functionals share no zero
| Program | Functional | Cutoff (eV) | Cell | Å³/atom | k-points | Energy (eV) | Pressure (GPa) | Largest force (eV/Å) |
| --- | --- | --- | --- | --- | --- | --- | --- | --- |
| VASP | r2scan+rvv10 (spin, 4f in the core) | 500 | Dy4Au10F42 | 15.832 | 6 | −857.57085 |  | 0.5461 |
| VASP | r2scan+rvv10 (4f in the core) | 600 | Dy4Au10F42 | 14.365 | 3 | −858.34906 | 0.047 | 0.0253 |
| VASP | r2scan+rvv10 (4f in the core) | 600 | Dy4Au10F42 | 14.401 | 4 | −858.35190 | −0.013 | 0.0081 |
| VASP | r2scan+rvv10 (4f in the core) | 600 | Dy4Au10F42 | 14.401 | 14 | −858.35226 | −0.010 | 0.0073 |
